# A search for the first reaction for S1: Ce3Tl2Zn2O9

Its self-consistent runs, the preliminary ones and those for corrections included. Energies and band edges depend on the program, functional, cutoff and k-points. Identical rows are listed once. VASP's pressures are less well converged than its energies
| Program | Functional | Cutoff (eV) | Cell | Å³/atom | k-points | Energy (eV) | Pressure (GPa) | Largest force (eV/Å) |
| --- | --- | --- | --- | --- | --- | --- | --- | --- |
| VASP | r2scan+rvv10 (spin) | 500 | Ce1O2 | 13.376 | 10 | −53.44395 |  | 0.0000 |
| VASP | r2scan+rvv10 | 600 | Ce1O2 | 13.320 | 8 | −53.45050 | −0.011 | 0.0000 |
| VASP | r2scan+rvv10 | 600 | Ce1O2 | 13.320 | 29 | −53.45073 | −0.040 | 0.0000 |
| VASP | r2scan+rvv10 (spin) | 500 | Tl4O2 | 23.968 | 8 | −226.03587 |  | 0.0510 |
| VASP | r2scan+rvv10 | 600 | Tl4O2 | 22.494 | 8 | −226.08005 | −0.036 | 0.0065 |
| VASP | r2scan+rvv10 | 600 | Tl4O2 | 22.494 | 21 | −226.05243 | 0.112 | 0.0413 |
| VASP | r2scan+rvv10 (spin) | 500 | Zn2O2 | 11.788 | 21 | −35.15906 |  | 0.0176 |
| VASP | r2scan+rvv10 | 600 | Zn2O2 | 11.757 | 10 | −35.15202 | −0.087 | 0.0009 |
| VASP | r2scan+rvv10 | 600 | Zn2O2 | 11.757 | 48 | −35.15797 | −0.015 | 0.0007 |
| VASP | r2scan+rvv10 (spin) | 500 | Ca10F5 | 28.522 | 6 | −161.09037 |  | 0.1513 |
| VASP | r2scan+rvv10 (spin) | 600 | Ca10F5 | 28.145 | 13 | −161.16103 | 0.006 | 0.0230 |
| VASP | r2scan+rvv10 | 500 | Ca10F5 | 28.145 | 21 | −160.84777 |  | 0.0909 |
| VASP | r2scan+rvv10 (spin) | 500 | Ca10F5 | 28.145 | 21 | −161.13145 |  | 0.0379 |
| VASP | r2scan+rvv10 (spin) | 600 | Ca10F5 | 28.145 | 36 | −161.15331 | −0.015 | 0.0388 |
| VASP | r2scan+rvv10 (spin) | 500 | Ca2F6 | 11.819 | 18 | −65.28829 |  | 0.0969 |
| VASP | r2scan+rvv10 (spin) | 600 | Ca2F6 | 11.754 | 32 | −65.27925 | −0.020 | 0.0066 |
| VASP | r2scan+rvv10 | 500 | Ca2F6 | 11.754 | 48 | −65.31796 |  | 0.0133 |
| VASP | r2scan+rvv10 (spin) | 500 | Ca2F6 | 11.754 | 48 | −65.28390 |  | 0.0110 |
| VASP | r2scan+rvv10 (spin) | 500 | Ca2F6 | 11.754 | 48 | −65.28541 |  | 0.0081 |
| VASP | r2scan+rvv10 (spin) | 500 | Ca2F6 | 11.754 | 48 | −65.31796 |  | 0.0141 |
| VASP | r2scan+rvv10 (spin) | 500 | Ca4F12 | 11.754 | 42 | −130.63603 |  | 0.0121 |
| VASP | r2scan+rvv10 (spin) | 500 | Ca2F6 | 11.754 | 53 | −65.28646 |  | 0.0108 |
| VASP | r2scan+rvv10 (spin) | 500 | Ca4F12 | 11.754 | 28 | −130.64431 |  | 0.0169 |
| VASP | r2scan+rvv10 | 600 | Ca2F6 | 11.754 | 138 | −65.28955 | −0.586 | 0.0094 |
| VASP | r2scan+rvv10 (spin) | 500 | Ca1F2 | 13.533 | 10 | −30.16720 |  | 0.0000 |
| VASP | r2scan+rvv10 | 600 | Ca1F2 | 13.219 | 8 | −30.17696 | 0.033 | 0.0000 |
| VASP | r2scan+rvv10 | 600 | Ca1F2 | 13.219 | 29 | −30.17706 | 0.017 | 0.0000 |
| VASP | r2scan+rvv10 (spin) | 500 | Ca4F8 | 12.305 | 12 | −120.42224 |  | 0.0464 |
| VASP | r2scan+rvv10 | 600 | Ca4F8 | 12.062 | 10 | −120.42164 | −0.067 | 0.0078 |
| VASP | r2scan+rvv10 | 600 | Ca4F8 | 12.062 | 36 | −120.42181 | −0.010 | 0.0057 |
| VASP | r2scan+rvv10 (spin) | 500 | Ca2F4 | 15.940 | 12 | −59.77253 |  | 0.0643 |
| VASP | r2scan+rvv10 | 600 | Ca2F4 | 15.615 | 9 | −59.76114 | 0.026 | 0.0021 |
| VASP | r2scan+rvv10 | 600 | Ca2F4 | 15.615 | 33 | −59.76117 | 0.016 | 0.0021 |
| VASP | r2scan+rvv10 (spin) | 500 | Ca8O2F12 | 14.468 | 7 | −228.35957 |  | 0.0721 |
| VASP | r2scan+rvv10 | 600 | Ca8O2F12 | 14.191 | 5 | −228.41102 | 0.002 | 0.0064 |
| VASP | r2scan+rvv10 | 600 | Ca8O2F12 | 14.191 | 15 | −228.41119 | 0.011 | 0.0059 |
| VASP | r2scan+rvv10 (spin) | 500 | Ca2Tl2F6 | 17.499 | 6 | −178.32627 |  | 0.0399 |
| VASP | r2scan+rvv10 | 600 | Ca2Tl2F6 | 17.043 | 4 | −178.33792 | 0.057 | 0.0030 |
| VASP | r2scan+rvv10 | 600 | Ca2Tl2F6 | 17.043 | 19 | −178.33807 | 0.037 | 0.0029 |
